# Excerpts of the DFT runs: Si3SnGeO9

Calculated with VASP (r²SCAN+rVV10).

The nominal charges in Si3SnGeO9 are Si +4, Sn +2, Ge +4 and O -2.

VASP, the last line of OSZICAR for every state that had DFT:
polymorph F1, state F1-1, 56 atoms: 1 F= -.60396192E+03 E0= -.60396192E+03  d E =-.570783E-12
    E0 / atoms = -603.96192 / 56 = -10.78503 eV
polymorph F1, state F1-28, 56 atoms: 1 F= -.60387439E+03 E0= -.60387439E+03  d E =-.768252E-22
    E0 / atoms = -603.87439 / 56 = -10.78347 eV
polymorph F1, state F1-127, 56 atoms: 1 F= -.60381146E+03 E0= -.60381146E+03  d E =-.759529E-12
    E0 / atoms = -603.81146 / 56 = -10.78235 eV
polymorph F1, state F1-208, 56 atoms: 1 F= -.60378693E+03 E0= -.60378693E+03  d E =-.599423E-19
    E0 / atoms = -603.78693 / 56 = -10.78191 eV
polymorph F1, state F1-SQS, 56 atoms: 1 F= -.60378325E+03 E0= -.60378325E+03  d E =-.202496E-31
    E0 / atoms = -603.78325 / 56 = -10.78184 eV
polymorph F2, state F2-1, 28 atoms: 1 F= -.30186971E+03 E0= -.30186971E+03  d E =-.195943E-24
    E0 / atoms = -301.86971 / 28 = -10.78106 eV
polymorph F2, state F2-19, 56 atoms: 1 F= -.60366199E+03 E0= -.60366199E+03  d E =-.393895E-16
    E0 / atoms = -603.66199 / 56 = -10.77968 eV
polymorph F2, state F2-123, 56 atoms: 1 F= -.60361622E+03 E0= -.60361622E+03  d E =-.473244E-11
    E0 / atoms = -603.61622 / 56 = -10.77886 eV
polymorph F2, state F2-205, 56 atoms: 1 F= -.60360444E+03 E0= -.60360444E+03  d E =-.113630E-26
    E0 / atoms = -603.60444 / 56 = -10.77865 eV
polymorph F3, state F3-1, 28 atoms: 1 F= -.30179084E+03 E0= -.30179084E+03  d E =-.410225E-22
    E0 / atoms = -301.79084 / 28 = -10.77824 eV
polymorph S736, state S736, 28 atoms: 1 F= -.30178944E+03 E0= -.30178944E+03  d E =-.163800E-20
    E0 / atoms = -301.78944 / 28 = -10.77819 eV
polymorph S689, state S689, 56 atoms: 1 F= -.60356382E+03 E0= -.60356382E+03  d E =-.298239E-18
    E0 / atoms = -603.56382 / 56 = -10.77793 eV
polymorph F3, state F3-83, 56 atoms: 1 F= -.60351096E+03 E0= -.60351096E+03  d E =-.394916E-15
    E0 / atoms = -603.51096 / 56 = -10.77698 eV
polymorph F3, state F3-24, 56 atoms: 1 F= -.60349923E+03 E0= -.60349923E+03  d E =-.110960E-15
    E0 / atoms = -603.49923 / 56 = -10.77677 eV
polymorph S738, state S737, 28 atoms: 1 F= -.30172726E+03 E0= -.30172726E+03  d E =-.895115E-17
    E0 / atoms = -301.72726 / 28 = -10.77597 eV
polymorph S738, state S738, 28 atoms: 1 F= -.30171202E+03 E0= -.30171202E+03  d E =-.153501E-21
    E0 / atoms = -301.71202 / 28 = -10.77543 eV
polymorph S724, state S724, 28 atoms: 1 F= -.30169589E+03 E0= -.30169589E+03  d E =-.152956E-26
    E0 / atoms = -301.69589 / 28 = -10.77485 eV
polymorph F3, state F3-197, 56 atoms: 1 F= -.60338360E+03 E0= -.60338360E+03  d E =-.191159E-11
    E0 / atoms = -603.38360 / 56 = -10.77471 eV
polymorph S734, state S734, 28 atoms: 1 F= -.30168599E+03 E0= -.30168599E+03  d E =-.664406E-24
    E0 / atoms = -301.68599 / 28 = -10.77450 eV
polymorph S2033, state S2033, 14 atoms: 1 F= -.15082803E+03 E0= -.15082803E+03  d E =-.214781E-17
    E0 / atoms = -150.82803 / 14 = -10.77343 eV
polymorph S1131, state S1131, 28 atoms: 1 F= -.30139592E+03 E0= -.30139592E+03  d E =-.101654E-11
    E0 / atoms = -301.39592 / 28 = -10.76414 eV
polymorph S1242, state S1242, 28 atoms: 1 F= -.30116768E+03 E0= -.30116768E+03  d E =-.308742E-22
    E0 / atoms = -301.16768 / 28 = -10.75599 eV

VASP's OSZICAR for state F1-28:
       N       E                     dE             d eps       ncg     rms          rms(c)
DAV:   1    -0.603803313190E+03   -0.60380E+03   -0.10548E+01 15296   0.287E+01    0.756E+00
DAV:   2    -0.603867468355E+03   -0.64155E-01   -0.13081E+00 15984   0.766E+00    0.668E+00
DAV:   3    -0.603873232954E+03   -0.57646E-02   -0.35776E-01 16000   0.486E+00    0.213E+00
DAV:   4    -0.603875142465E+03   -0.19095E-02   -0.56189E-02 15984   0.177E+00    0.655E-01
DAV:   5    -0.603874325298E+03    0.81717E-03   -0.10441E-02 16000   0.862E-01    0.395E-01
DAV:   6    -0.603874403147E+03   -0.77849E-04   -0.28329E-03 15976   0.310E-01    0.161E-01
DAV:   7    -0.603874428818E+03   -0.25671E-04   -0.63675E-04 15840   0.206E-01    0.115E-01
DAV:   8    -0.603874371130E+03    0.57688E-04   -0.16246E-04  9920   0.861E-02    0.515E-02
DAV:   9    -0.603874410970E+03   -0.39840E-04   -0.33660E-05  7736   0.783E-02    0.313E-02
DAV:  10    -0.603874379842E+03    0.31128E-04   -0.20969E-05  7160   0.609E-02    0.913E-03
DAV:  11    -0.603874390916E+03   -0.11073E-04   -0.10071E-05  6752   0.554E-02
   1 F= -.60387439E+03 E0= -.60387439E+03  d E =-.768252E-22

VASP's OUTCAR for state F1-28, positions and forces, with the atoms in the order O O O O O O O O O O O O O O O O O O O O O O O O O O O O O O O O O O O O Si Si Si Si Si Si Si Si Si Si Si Si Ge Ge Ge Ge Sn Sn Sn Sn:
 POSITION                                       TOTAL-FORCE (eV/Angst)
 -----------------------------------------------------------------------------------
     -0.88146      5.34092     11.61914         0.000544      0.000390     -0.000500
      1.99234      1.70382      8.59048        -0.002753     -0.003421     -0.001450
      0.86419      7.41378      8.19392         0.000146      0.001148     -0.003057
      1.95527      1.38050     12.24037         0.000065      0.000784     -0.023866
      0.29184      0.60662     10.24611         0.003157      0.004844     -0.003415
      3.36283      5.79689      9.12574        -0.001934     -0.003180      0.000267
      4.47624      1.07135      7.75946         0.000444     -0.000077      0.002840
      1.60816      4.68476     10.74285         0.001641      0.003013      0.001655
      2.69552     -1.02453     11.11461         0.013017     -0.001211      0.001345
      1.73652      5.20645      7.09795        -0.001093      0.002375     -0.000985
      4.23457      5.91174      6.67152        -0.001544     -0.003155      0.004147
     -0.43130      0.47122     12.74899        -0.018625     -0.001516      0.011901
     -0.09385      2.85706     11.54922         0.001210     -0.001699     -0.001658
      3.67047      3.56000      7.78954        -0.001168      0.002455      0.000494
      2.66296      1.81478      6.03328        -0.001435     -0.000165     -0.002531
      0.96243      4.59846     13.30389        -0.002292     -0.001619     -0.002114
      2.44625     -0.94409     13.99668         0.004029     -0.007929     -0.009131
      1.17727      7.33498      5.54445        -0.000270      0.000793     -0.000457
     -0.20444      2.30838      2.08004         0.004570     -0.000142      0.004689
      1.35531      4.98954     18.42083        -0.020548      0.012889      0.020418
      0.70935      2.32196     17.81206         0.013191     -0.000096     -0.008337
      1.92636      6.24181      2.60228         0.009772     -0.004982      0.001678
      0.35109      5.44616      0.57650        -0.024134     -0.014298     -0.001148
      3.22089      0.93166     18.67762        -0.017510     -0.013995      0.000793
      3.72041      4.25467     17.26275         0.015770     -0.011196      0.001964
      2.28151      1.37634      0.78189        -0.004728     -0.014882     -0.011482
      2.76004      4.09759      1.43430        -0.019670      0.013985      0.004731
      1.54978      0.17040     16.69619         0.000922      0.000686     -0.006103
     -0.91948      0.85784     16.26833        -0.006102     -0.004706      0.009544
      4.40926      5.51498      2.98136         0.004016      0.001484     -0.000789
     -0.03899      7.79099      1.70663         0.015390      0.002490      0.003126
      3.43612     -1.44261     17.50888         0.001405      0.012423      0.002387
      1.78563      5.08015     15.79850        -0.005131      0.002126     -0.012113
      1.77223      1.28565      3.62490         0.004315      0.003048     -0.001801
      2.52721      4.08849      4.12451         0.004611      0.001010     -0.006870
      0.97329      2.30604     15.13700        -0.006527     -0.003889      0.011428
      0.77348      6.50907      6.83663         0.001716      0.000187      0.001512
      0.40972      4.37275     11.79611        -0.000105      0.001458      0.003127
      3.19211      2.03764      7.54925         0.001050     -0.000670     -0.001798
      0.42826      1.33698     11.67950         0.000537      0.008643     -0.010758
      3.24780      5.10987      7.67214         0.002830      0.000350      0.000706
      0.76601      0.64572      8.70856        -0.000759     -0.000084      0.002899
      2.83829      5.74460     10.64368         0.000437      0.001693     -0.002036
      0.58155      1.46890     16.42232        -0.002063      0.001224     -0.003781
      2.89933      4.93289      2.83991         0.000001      0.001454      0.000462
      2.46012      5.28709     17.25747         0.003204      0.000981     -0.003045
      0.43067      6.26462      1.97171        -0.002503      0.011823      0.004634
      3.05783      0.11152     17.28502         0.006351      0.001317     -0.002923
      2.88433     -0.08769     12.58874        -0.009626     -0.010523      0.033966
      1.08405      1.11788      2.03507        -0.011629     -0.002589     -0.000091
      0.04970      3.82150     18.37025         0.032368     -0.008037     -0.015466
      3.50560      2.63184      0.88391         0.020287      0.009270     -0.000648
      2.47689      3.46383     14.40572        -0.005726      0.004187     -0.004447
      1.09339      2.92477      4.96366         0.004066     -0.001143      0.010320
      3.17665      0.06678      4.74950        -0.006620      0.004703      0.002243
      0.38610      6.28613     14.64179         0.003437      0.001971     -0.000478
 -----------------------------------------------------------------------------------
    total drift:                                0.031233     -0.001525     -0.014127
